# Powder patterns and thermal motion: K2Tl2Ag2Sn9Au3Cl27, polymorph S153

DFT here is VASP in r²SCAN+rVV10.

The nominal charges in K2Tl2Ag2Sn9Au3Cl27 are K +1, Tl +1, Ag +1, Sn +2, Au +1 and Cl -1.

Conventional cell of polymorph S153 at 300 K, from DFT's static cell and the learned potential's expansion by zero-point and thermal motion together
| Space group | a (Å) | b | c | α (°) | β | γ |
| --- | --- | --- | --- | --- | --- | --- |
| P1 | 10.028 | 11.474 | 11.979 | 79.6 | 84.3 | 78.0 |

Its highest X-ray peaks from 2θ = 3.1° to 70°, simulated for a wavelength of 1.5406 Å and lines 0.12° wide, each given by the reflection that adds the most at its top
| h k l | d (Å) | 2θ (°) | Peak's height (highest = 100) |
| --- | --- | --- | --- |
| 0 1 0 | 11.071 | 7.98 | 37 |
| 1 0 0 | 9.789 | 9.03 | 32 |
| 2 0 1 | 4.626 | 19.17 | 100 |
| −1 1 2 | 4.549 | 19.50 | 96 |
| 1 1 3 | 3.802 | 23.38 | 43 |
| −3 1 1 | 2.876 | 31.07 | 33 |

Mean square displacements in S153 at 300 K, in the learned potential (Å²)
| Cl | K | Ag | Sn | Au | Tl |
| --- | --- | --- | --- | --- | --- |
| 0.0524 | 0.0592 | 0.0636 | 0.0323 | 0.0390 | 0.0662 |

Limits and warnings
Texture, absorption, anomalous scattering and diffuse scattering are left out.
The peaks' angles have no error bar, since the learned potential's relaxed structure is too far from DFT's for their lines to be compared.
For these phonons DFT's structure of S153 was relaxed afresh in the learned potential, which changed it by 0.5% in volume and up to 0.55 Å in an atom's place. Only the thermal motion and expansion come from the result, which can differ from the search's structure too.
In S153 52% of the rms force at 300 K isn't harmonic, so its values at that temperature and above are rough.
For Ag in S153 68% of the rms force isn't harmonic at 100 K, so that element's motion is rough from there.
No separate long-range electric term is added to the phonons, so the splitting of longitudinal from transverse optical modes is missing at Γ and rough near it.
